# Phonons of F1-1 in DFT: CaCu5P4O16

Calculated with VASP (r²SCAN+rVV10) and phonopy.

## The displacements

| Run | Atom | Displacement (Å) | Energy above the undisplaced cell (meV) | Restoring force over displacement (eV/Å²) | Electronic steps |
| --- | --- | --- | --- | --- | --- |
| 1 | O 1 | −0.0120 −0.0160 0.0000 | 1.76 | 9.025 | 26 |
| 2 | O 1 | −0.0128 0.0154 −0.0000 | 2.07 | 10.858 | 26 |
| 3 | O 1 | 0.0002 0.0010 −0.0200 | 8.90 | 46.082 | 26 |
| 4 | O 3 | −0.0120 −0.0160 0.0000 | 1.70 | 8.488 | 26 |
| 5 | O 3 | −0.0128 0.0154 −0.0000 | 2.70 | 12.904 | 26 |
| 6 | O 3 | 0.0002 0.0010 −0.0200 | 8.71 | 45.165 | 28 |
| 7 | O 9 | −0.0120 −0.0160 0.0000 | 4.10 | 19.260 | 26 |
| 8 | O 9 | −0.0128 0.0154 −0.0000 | 5.35 | 27.310 | 26 |
| 9 | O 9 | 0.0002 0.0010 −0.0200 | 5.25 | 26.740 | 26 |
| 10 | O 11 | −0.0120 −0.0160 0.0000 | 2.49 | 14.902 | 26 |
| 11 | O 11 | −0.0128 0.0154 −0.0000 | 5.05 | 25.217 | 29 |
| 12 | O 11 | 0.0002 0.0010 −0.0200 | 4.27 | 21.613 | 26 |
| 13 | O 17 | −0.0120 −0.0160 0.0000 | 2.29 | 12.147 | 27 |
| 15 | O 17 | 0.0002 0.0010 −0.0200 | 2.80 | 14.744 | 31 |
| 16 | O 19 | −0.0120 −0.0160 0.0000 | 4.28 | 18.881 | 26 |
| 17 | O 19 | −0.0128 0.0154 −0.0000 | 4.23 | 21.298 | 26 |
| 18 | O 19 | 0.0002 0.0010 −0.0200 | 3.49 | 16.983 | 26 |
| 19 | O 21 | −0.0120 −0.0160 0.0000 | 7.26 | 35.016 | 27 |
| 20 | O 21 | −0.0128 0.0154 −0.0000 | 3.80 | 19.761 | 29 |
| 21 | O 21 | 0.0002 0.0010 −0.0200 | 3.33 | 14.749 | 26 |
| 22 | O 23 | −0.0120 −0.0160 0.0000 | 7.07 | 36.228 | 28 |
| 23 | O 23 | −0.0128 0.0154 −0.0000 | 3.36 | 16.819 | 26 |
| 24 | O 23 | 0.0002 0.0010 −0.0200 | 3.20 | 14.542 | 28 |
| 25 | P 33 | −0.0120 −0.0160 0.0000 | 10.76 | 54.542 | 27 |
| 26 | P 33 | −0.0128 0.0154 −0.0000 | 11.60 | 55.938 | 27 |
| 27 | P 33 | 0.0002 0.0010 −0.0200 | 14.03 | 67.009 | 26 |
| 28 | P 35 | −0.0120 −0.0160 0.0000 | 11.13 | 55.849 | 27 |
| 29 | P 35 | −0.0128 0.0154 −0.0000 | 11.00 | 54.420 | 26 |
| 30 | P 35 | 0.0002 0.0010 −0.0200 | 13.77 | 66.705 | 29 |
| 31 | Ca 41 | −0.0120 −0.0160 0.0000 | 0.82 | 4.057 | 30 |
| 32 | Ca 41 | −0.0128 0.0154 −0.0000 | 1.87 | 9.328 | 28 |
| 33 | Ca 41 | 0.0002 0.0010 −0.0200 | 2.25 | 11.265 | 27 |
| 34 | Cu 43 | −0.0120 −0.0160 0.0000 | 1.55 | 9.209 | 28 |
| 35 | Cu 43 | −0.0128 0.0154 −0.0000 | 2.36 | 11.347 | 26 |
| 36 | Cu 43 | 0.0002 0.0010 −0.0200 | 3.53 | 18.464 | 26 |
| 37 | Cu 45 | −0.0120 −0.0160 0.0000 | 2.40 | 10.490 | 27 |
| 38 | Cu 45 | −0.0128 0.0154 −0.0000 | 2.36 | 12.981 | 28 |
| 39 | Cu 45 | 0.0002 0.0010 −0.0200 | 2.13 | 12.165 | 28 |
| 40 | Cu 51 | −0.0120 −0.0160 0.0000 | 1.39 | 6.639 | 26 |
| 41 | Cu 51 | −0.0128 0.0154 −0.0000 | 2.23 | 11.246 | 26 |
| 42 | Cu 51 | 0.0002 0.0010 −0.0200 | 2.34 | 11.861 | 27 |
| 43 | O 1 | 0.0120 0.0160 −0.0000 | 1.83 | 8.918 | 26 |
| 44 | O 1 | 0.0128 −0.0154 0.0000 | 2.22 | 10.636 | 26 |
| 45 | O 1 | −0.0002 −0.0010 0.0200 | 8.57 | 41.300 | 26 |
| 46 | O 3 | 0.0120 0.0160 −0.0000 | 1.71 | 8.578 | 26 |
| 47 | O 3 | 0.0128 −0.0154 0.0000 | 2.49 | 13.063 | 26 |
| 48 | O 3 | −0.0002 −0.0010 0.0200 | 8.42 | 40.518 | 29 |
| 49 | O 9 | 0.0120 0.0160 −0.0000 | 3.58 | 19.081 | 26 |
| 50 | O 9 | 0.0128 −0.0154 0.0000 | 5.86 | 28.704 | 26 |
| 51 | O 9 | −0.0002 −0.0010 0.0200 | 5.41 | 26.559 | 26 |
| 52 | O 11 | 0.0120 0.0160 −0.0000 | 3.41 | 14.483 | 29 |
| 53 | O 11 | 0.0128 −0.0154 0.0000 | 4.86 | 24.161 | 26 |
| 54 | O 11 | −0.0002 −0.0010 0.0200 | 4.41 | 21.668 | 29 |
| 55 | O 17 | 0.0120 0.0160 −0.0000 | 2.54 | 11.973 | 26 |
| 56 | O 17 | 0.0128 −0.0154 0.0000 | 5.43 | 26.605 | 27 |
| 57 | O 17 | −0.0002 −0.0010 0.0200 | 3.16 | 14.980 | 28 |
| 58 | O 19 | 0.0120 0.0160 −0.0000 | 3.44 | 19.704 | 26 |
| 59 | O 19 | 0.0128 −0.0154 0.0000 | 4.44 | 22.026 | 26 |
| 60 | O 19 | −0.0002 −0.0010 0.0200 | 3.45 | 17.744 | 26 |
| 62 | O 21 | 0.0128 −0.0154 0.0000 | 4.21 | 20.154 | 27 |
| 63 | O 21 | −0.0002 −0.0010 0.0200 | 2.57 | 14.679 | 28 |
| 64 | O 23 | 0.0120 0.0160 −0.0000 | 6.81 | 33.128 | 29 |
| 65 | O 23 | 0.0128 −0.0154 0.0000 | 3.28 | 16.287 | 26 |
| 66 | O 23 | −0.0002 −0.0010 0.0200 | 2.63 | 14.615 | 29 |
| 67 | P 33 | 0.0120 0.0160 −0.0000 | 10.51 | 51.779 | 27 |
| 68 | P 33 | 0.0128 −0.0154 0.0000 | 10.83 | 56.237 | 27 |
| 69 | P 33 | −0.0002 −0.0010 0.0200 | 13.59 | 71.165 | 26 |
| 70 | P 35 | 0.0120 0.0160 −0.0000 | 11.71 | 58.388 | 28 |
| 71 | P 35 | 0.0128 −0.0154 0.0000 | 10.82 | 54.617 | 29 |
| 72 | P 35 | −0.0002 −0.0010 0.0200 | 13.71 | 70.744 | 27 |
| 73 | Cu 43 | 0.0120 0.0160 −0.0000 | 1.79 | 7.525 | 26 |
| 74 | Cu 43 | 0.0128 −0.0154 0.0000 | 2.48 | 12.763 | 26 |
| 75 | Cu 43 | −0.0002 −0.0010 0.0200 | 3.99 | 19.273 | 26 |
| 76 | Cu 45 | 0.0120 0.0160 −0.0000 | 1.70 | 10.511 | 30 |
| 77 | Cu 45 | 0.0128 −0.0154 0.0000 | 2.70 | 11.929 | 29 |
| 78 | Cu 45 | −0.0002 −0.0010 0.0200 | 2.52 | 11.576 | 27 |
| 79 | Ca 41 | 0.0120 0.0160 −0.0000 | 0.82 | 4.037 | 31 |
| 80 | Ca 41 | 0.0128 −0.0154 0.0000 | 1.87 | 9.321 | 27 |
| 81 | Ca 41 | −0.0002 −0.0010 0.0200 | 2.25 | 11.265 | 27 |
| 82 | Cu 51 | 0.0120 0.0160 −0.0000 | 1.39 | 6.639 | 26 |
| 83 | Cu 51 | 0.0128 −0.0154 0.0000 | 2.23 | 11.246 | 26 |
| 84 | Cu 51 | −0.0002 −0.0010 0.0200 | 2.35 | 11.861 | 27 |

## The run that the report quotes

```
DAV:  20    -0.485262505823E+03   -0.34367E-03   -0.15444E-03 11296   0.190E-01    0.261E-01
DAV:  21    -0.485262479229E+03    0.26594E-04   -0.19728E-04 11624   0.188E-01    0.192E-01
DAV:  22    -0.485262496909E+03   -0.17680E-04   -0.30560E-04 11176   0.115E-01    0.598E-02
DAV:  23    -0.485262498821E+03   -0.19121E-05   -0.64722E-05 12872   0.502E-02    0.460E-02
DAV:  24    -0.485262488002E+03    0.10819E-04   -0.84585E-06  9032   0.406E-02    0.246E-02
DAV:  25    -0.485262483797E+03    0.42044E-05   -0.17549E-05 10352   0.210E-02    0.156E-02
DAV:  26    -0.485262483829E+03   -0.31327E-07   -0.54257E-06  7184   0.200E-02
   1 F= -.48526248E+03 E0= -.48526248E+03  d E =-.467016E-19  mag=    10.0004
```

```
  FREE ENERGIE OF THE ION-ELECTRON SYSTEM (eV)
  ---------------------------------------------------
  free  energy   TOTEN  =      -485.26248383 eV

  energy  without entropy=     -485.26248383  energy(sigma->0) =     -485.26248383
 POSITION                                       TOTAL-FORCE (eV/Angst)
 -----------------------------------------------------------------------------------
     -5.37677      1.57914     -6.18160        -0.213388      0.089047      0.747488
     -5.11661     -4.70567     -6.16921        -0.003775      0.002406     -0.004152
     -6.94863      2.08850     -1.45858        -0.002937     -0.002713     -0.023181
     -2.00542      2.08794     -1.45412         0.002543     -0.003606     -0.014558
     -4.40781     -1.09860     -3.11398         0.003824     -0.004669     -0.003833
     -4.66797      5.18622     -3.12637         0.003668     -0.003711     -0.002440
     -2.83595     -1.60795     -7.83700        -0.000268      0.003288      0.019629
     -7.77916     -1.60740     -7.84146         0.005536      0.001551      0.027172
     -5.20900      2.61681     -8.49711         0.052944     -0.215856      0.273960
     -4.94883     -3.66801     -8.48472         0.004664      0.007295     -0.000614
     -7.02201      1.22554     -3.86261        -0.011514     -0.018100     -0.019640
     -2.07879      1.22498     -3.85815        -0.019070     -0.017517     -0.008356
     -4.57558     -2.13626     -0.79847        -0.002826     -0.015639     -0.000337
     -4.83575      4.14856     -0.81086        -0.004048      0.000415     -0.007542
     -2.76257     -0.74499     -5.43297         0.013228      0.016647      0.003976
     -7.70579     -0.74444     -5.43743         0.021905      0.021499      0.005229
     -8.32528      1.07529     -7.63840        -0.007257     -0.000320      0.003034
     -3.38206      1.07474     -7.63394        -0.036532      0.002136      0.124242
     -3.84440     -3.98377     -2.83735         0.018812      0.016759     -0.000278
     -4.10457      2.30105     -2.84974         0.016752      0.019829     -0.009364
     -2.78390     -3.17258     -5.84836         0.007027     -0.002101      0.022949
     -3.04407      3.11224     -5.86075        -0.018617     -0.002143      0.026727
     -9.05144      0.27519     -1.03252        -0.004862     -0.003137      0.011468
     -4.10822      0.27464     -1.02806         0.003395     -0.015345      0.005095
     -7.00068      3.65312     -3.44722         0.005601     -0.010822     -0.027641
     -6.74051     -2.63169     -3.43483         0.002274     -0.010048     -0.024746
     -0.73314      0.20535     -8.26306         0.002895      0.007395     -0.011991
     -5.67636      0.20590     -8.26752         0.099487      0.134134      0.153941
     -5.94018      4.46431     -6.45823        -0.018397     -0.028239      0.012905
     -5.68001     -1.82050     -6.44584        -0.018420     -0.018789      0.009706
     -1.45930     -0.59475     -1.65718         0.006991      0.003518      0.004572
     -6.40252     -0.59419     -1.66164         0.007846      0.000016     -0.000273
     -4.90995      1.38939     -7.58701         0.112191      0.014358     -1.397955
     -4.64956     -4.89440     -7.59459         0.011503     -0.011920      0.017017
     -7.49978      2.33048     -2.83518        -0.004169     -0.001724      0.037078
     -2.55656      2.32992     -2.83072        -0.003795     -0.006804      0.026635
     -4.87485     -0.90988     -1.68860        -0.007786      0.031240      0.000314
     -5.13502      5.37494     -1.70099        -0.009675      0.004654     -0.007669
     -2.28480     -1.84993     -6.46040         0.001541      0.017072     -0.035119
     -7.22802     -1.84938     -6.46486         0.001365      0.020743     -0.050041
     -4.76221     -2.90214     -4.64159        -0.001268     -0.001090      0.004952
     -5.02237      3.38268     -4.65398         0.002555      0.036393      0.040291
     -4.56993     -4.13786     -1.07602        -0.004939     -0.008987     -0.007543
     -4.83010      2.14696     -1.08841        -0.010032     -0.035508      0.049812
     -7.55002      1.19283     -5.81055        -0.057656      0.010444     -0.001427
     -2.60680      1.19228     -5.80609         0.046305      0.011050     -0.008009
     -5.21465      4.61840     -8.21956         0.003408     -0.030197     -0.005613
     -4.95448     -1.66641     -8.20717        -0.003265      0.030723      0.000729
     -2.23456     -0.71229     -3.48503        -0.002720     -0.017955      0.017924
     -7.17778     -0.71174     -3.48949        -0.001929     -0.022973      0.022000
     -7.41483      0.00083     -0.00669         0.026257      0.007764      0.014054
     -2.47161      0.00028     -0.00223        -0.015370     -0.000462     -0.010576
 -----------------------------------------------------------------------------------
    total drift:                               -0.000039     -0.000205     -0.000509
```

## Frequencies at the wave vectors that the supercell holds, in THz

(0.500, 0.500, 0.000): 2.22 2.44 3.12 3.22 3.36 3.58 3.74 4.19 4.35 4.44 4.75 4.85 4.93 5.06 5.36 5.51 5.52 5.66 6.11 6.18 6.29 6.34 6.48 7.04 7.28 7.38 7.56 7.70 7.77 7.91 8.24 8.29 8.66 8.99 9.27 9.27 9.71 10.20 10.37 10.83 11.14 11.70 12.19 12.34 12.76 13.18 15.08 15.70 15.89 16.10 16.37 16.38 16.79 16.85 17.61 18.00 18.11 18.29 18.41 18.89 19.06 19.26 26.14 27.48 27.77 27.79 28.48 28.61 29.12 29.25 29.50 30.53 30.70 31.46 33.26 33.39 34.20 34.25
